# Thermal expansion and heat capacity: Sr2HSN, polymorph S5

The nominal charges in Sr2HSN are Sr +2, H +1, S -2 and N -3.

Thermal expansion and heat capacity of polymorph S5, from harmonic phonons in the learned potential
| At 300 K | Value | Error bar | The bar covers |
| --- | --- | --- | --- |
| Volume expansion, first order (10⁻⁶/K) | 37.6 | ±3.4 | supercell, mesh and strain; the two theories |
| Volume expansion, quasi-harmonic over volume (10⁻⁶/K) | 40.9 | ±3.3 | the two theories; the fit's range |
| Grüneisen parameter, αBV/Cv | 1.17 | ±0.10 | supercell, mesh and strain; the two theories |
| Cp (J/(K mol of atoms)) | 20.43 | ±0.05 | supercell, mesh and strain; the expansion's bar |
| Vibrational entropy (J/(K mol of atoms)) | 25.81 | ±0.03 | supercell, mesh and strain |
| Static bulk modulus (GPa) | 54.4 | ±0.1 | supercell, mesh and strain |
| Bulk modulus, quasi-harmonic over volume (GPa) | 50.7 | ±0.1 | the fit's range |
| Cp (J/(g K)) | 0.459 | ±0.001 | supercell, mesh and strain; the expansion's bar |
| Debye temperature of the hot limit, from the mean square frequency (K) | 1663 | not calculated | nothing |

Linear expansion of S5 at 300 K, to first order (10⁻⁶/K)
| Run | Along a | Along b | Along c | Least principal value | Middle | Greatest |
| --- | --- | --- | --- | --- | --- | --- |
| Main | 8.0 | 14.0 | 15.5 | 7.5 | 14.0 | 16.0 |
| Repeated with other settings | 9.1 | 13.9 | 15.1 | 8.5 | 13.9 | 15.9 |

Against temperature
| T (K) | Volume expansion, first order (10⁻⁶/K) | Volume expansion, quasi-harmonic over volume (10⁻⁶/K) | Cp, first order (J/(g K)) | Bulk modulus, quasi-harmonic over volume (GPa) |
| --- | --- | --- | --- | --- |
| 100 | 21.0 | 22.2 | 0.260 | 52.9 |
| 200 | 32.9 | 35.2 | 0.400 | 51.9 |
| 300 | 37.6 | 40.9 | 0.459 | 50.7 |
| 400 | 39.8 | 44.3 | 0.489 | 49.5 |
| 600 | 41.6 | 48.9 | 0.519 | 47.0 |
| 900 | 42.6 | 54.7 | 0.544 | 43.2 |

Sources of the error bar on the first-order volume expansion of S5, added in quadrature
| Source | Arithmetic | Change (10⁻⁶/K) |
| --- | --- | --- |
| supercell, mesh and strain | 38.21 − 37.57 | 0.64 |
| the two theories | 40.91 − 37.57 | 3.34 |

Limits and warnings
No bar covers anharmonicity beyond the quasi-harmonic level or the functional's error.
In S5 51% of the rms force at 100 K isn't harmonic, so its values at that temperature and above are rough.
No separate long-range electric term is added to the phonons, so the splitting of longitudinal from transverse optical modes is missing at Γ and rough near it.
Values above room temperature assume that the phase survives.

Wall time and hardware
The relaxation and the phonons at rest, under strain and at each volume, with their tests, in the learned potential, for S5 (40 atoms in the cell): 30 s on one H100 and 20 CPU cores, both shared with up to five other calculations.
